# Phonons of SiMo3 in DFT: SiMo3H22

Calculated with VASP (r²SCAN+rVV10) and phonopy.

## The displacements

| Run | Atom | Displacement (Å) | Energy above the undisplaced cell (meV) | Restoring force over displacement (eV/Å²) | Electronic steps |
| --- | --- | --- | --- | --- | --- |
| 1 | Si 1 | 0.0179 0.0089 0.0000 | 2.09 | 10.498 | 12 |
| 2 | Si 10 | 0.0179 0.0089 0.0000 | 2.10 | 10.489 | 12 |
| 3 | Mo 19 | 0.0179 0.0089 0.0000 | 2.42 | 13.862 | 12 |
| 4 | Mo 19 | 0.0000 −0.0179 0.0089 | 2.66 | 15.715 | 12 |
| 5 | Mo 19 | 0.0089 0.0000 −0.0179 | 4.60 | 20.938 | 12 |
| 6 | Mo 19 | −0.0179 −0.0089 0.0000 | 3.13 | 13.857 | 12 |
| 7 | Mo 19 | 0.0000 0.0179 −0.0089 | 3.64 | 15.803 | 12 |
| 8 | Mo 19 | −0.0089 0.0000 0.0179 | 3.78 | 20.992 | 12 |
| 9 | Si 1 | −0.0179 −0.0089 0.0000 | 2.10 | 10.502 | 12 |
| 10 | Si 10 | −0.0179 −0.0089 0.0000 | 2.09 | 10.495 | 12 |

## The run that the report quotes

```
DAV:   6    -0.161973981131E+04    0.39831E-02   -0.28982E-02 20968   0.830E-01    0.320E-01
DAV:   7    -0.161974016715E+04   -0.35584E-03   -0.66716E-03 21856   0.271E-01    0.235E-01
DAV:   8    -0.161974021085E+04   -0.43701E-04   -0.10846E-03 21352   0.131E-01    0.163E-01
DAV:   9    -0.161974028163E+04   -0.70775E-04   -0.48209E-04 18848   0.878E-02    0.510E-02
DAV:  10    -0.161974025704E+04    0.24584E-04   -0.18772E-04 18976   0.828E-02    0.211E-02
DAV:  11    -0.161974025929E+04   -0.22479E-05   -0.63436E-05 21880   0.266E-02    0.130E-02
DAV:  12    -0.161974025769E+04    0.16050E-05   -0.12511E-05 12712   0.107E-02
   1 F= -.16197403E+04 E0= -.16196724E+04  d E =-.135807E+00
```

```
  FREE ENERGIE OF THE ION-ELECTRON SYSTEM (eV)
  ---------------------------------------------------
  free  energy   TOTEN  =     -1619.74025769 eV

  energy  without entropy=    -1619.60445019  energy(sigma->0) =    -1619.67235394
 POSITION                                       TOTAL-FORCE (eV/Angst)
 -----------------------------------------------------------------------------------
      4.87202     -4.87202     -4.87202         0.004762     -0.000153      0.002339
      9.74404     -4.87202     -4.87202        -0.004201      0.000044      0.003080
      0.00000      0.00000      0.00000        -0.000231     -0.000228      0.001058
      4.87202     -0.00000     -4.87202        -0.001618     -0.000863      0.000745
      9.74404     -0.00000     -4.87202         0.001442     -0.001120     -0.000960
      4.87202     -4.87202     -0.00000        -0.046317     -0.000160      0.014172
      9.74404     -4.87202     -0.00000         0.008441      0.000260     -0.006072
      4.87202      0.00000     -0.00000        -0.000123      0.001651     -0.000486
      9.74404      0.00000     -0.00000         0.001039      0.000565     -0.001341
      7.30803     -7.30803     -2.43601         0.000268      0.025178      0.003350
     12.18006      2.43601     -7.30803        -0.001845     -0.000159     -0.000402
      7.30803     -2.43601     -7.30803         0.000225     -0.000944      0.001285
      7.30803     -2.43601     -2.43601        -0.000247     -0.025348      0.003170
     12.18005     -2.43601     -2.43601        -0.000715      0.000081     -0.000066
      7.30803      2.43601     -2.43601         0.000396     -0.004983      0.002241
      2.43601     -2.43601     -2.43601         0.001298      0.000169      0.000061
      7.30803     -2.43601      2.43601        -0.000763      0.005518      0.001759
      2.43601     -7.30803      2.43601         0.000430      0.000191      0.001109
      7.29909     -4.87202     -1.20012         0.146335     -0.009407     -0.378772
     12.18005     -4.87202     -1.21801         0.024520     -0.010257      0.036663
      7.30803      0.00000     -6.09003         0.020356     -0.008074      0.033602
      7.30803      0.00000     -1.21801         0.020997     -0.011121      0.033752
      2.43601     -4.87202     -1.21801         0.022330     -0.010147      0.035798
      7.30803     -4.87202      3.65402         0.023809     -0.010855      0.058195
      2.43601     -0.00000     -1.21801         0.021006     -0.010031      0.030518
     12.18006      0.00000     -6.09003         0.021236     -0.009806      0.031222
      7.30803     -4.87202     -6.09003         0.023436     -0.009168      0.057768
      7.30803     -4.87202     -3.65402        -0.033260      0.009916      0.096576
     12.18006     -4.87202     -3.65402        -0.026841      0.010823     -0.038931
      7.30803      0.00000     -8.52604        -0.020186      0.011153     -0.033554
      7.30803      0.00000     -3.65402        -0.020612      0.004790     -0.028739
     12.18005     -0.00000     -3.65402        -0.021046      0.009439     -0.030802
      7.30803     -4.87202      1.21801        -0.028012      0.009575      0.104854
      2.43601      0.00000     -3.65402        -0.020811      0.010512     -0.034259
      7.30803     -0.00000      1.21801        -0.020275      0.012896     -0.028041
      2.43601     -4.87202      1.21801        -0.025469      0.009309     -0.042053
      4.87202     -8.52604     -2.43601        -0.008741     -0.027382     -0.022894
      9.74404      1.21801     -7.30803        -0.007611     -0.030276     -0.021820
      4.87202     -3.65402     -7.30803        -0.009079     -0.027061     -0.022801
      4.87202     -3.65402     -2.43601        -0.012448     -0.026472     -0.022308
      9.74404     -3.65402     -2.43601        -0.029880     -0.036021     -0.009237
      4.87202      1.21801     -2.43601        -0.009462     -0.029008     -0.022412
      9.74404      1.21801     -2.43601        -0.009347     -0.029510     -0.023434
      4.87202     -3.65402      2.43601        -0.006774     -0.029434     -0.020832
      9.74404     -3.65402      2.43601        -0.009537     -0.029584     -0.023021
      4.87202     -6.09003     -2.43601         0.004406      0.026189      0.025017
      9.74404     -6.09003     -2.43601        -0.012016      0.036238      0.035887
      4.87202     -1.21801     -7.30803         0.008344      0.025647      0.024341
      4.87202     -1.21801     -2.43601         0.009177      0.028207      0.023348
      9.74404     -1.21801     -2.43601         0.009320      0.029462      0.022211
      4.87202     -6.09003      2.43601         0.009242      0.029953      0.023731
      9.74404      3.65402     -2.43601         0.008575      0.029494      0.022600
      9.74404     -1.21801     -7.30803         0.007126      0.029815      0.023946
      9.74404     -1.21801      2.43601         0.007567      0.029442      0.022371
      6.09003     -7.30803     -4.87202        -0.029444      0.020912      0.008632
      6.09003      2.43601     -0.00000        -0.028886      0.022374      0.009657
      1.21801     -2.43601      0.00000        -0.028045      0.025258      0.009412
      6.09003     -2.43601     -4.87202        -0.028618      0.024724      0.009712
     10.96205     -2.43601     -4.87202        -0.029082      0.022850      0.009964
      6.09003     -7.30803      0.00000        -0.035797      0.005999      0.019655
     10.96205      2.43601     -4.87202        -0.030236      0.023588      0.008159
      6.09003     -2.43601      0.00000        -0.034976      0.038521      0.018144
     10.96205     -2.43601     -0.00000        -0.029694      0.020750      0.008379
      8.52604     -7.30803     -4.87202         0.028417     -0.024357     -0.008213
      8.52604      2.43601     -0.00000         0.026010     -0.024501     -0.008356
      3.65402     -2.43601     -0.00000         0.029512     -0.021969     -0.008485
      8.52604     -2.43601     -4.87202         0.029165     -0.020990     -0.009025
     13.39806     -2.43601     -4.87202         0.028964     -0.021951     -0.008303
      8.52604      2.43601     -4.87202         0.027164     -0.026393     -0.003096
      3.65402     -2.43601     -4.87202         0.029677     -0.023407     -0.008466
      8.52604     -2.43601     -0.00000         0.027359     -0.017550     -0.002888
      3.65402     -7.30803      0.00000         0.029901     -0.022807     -0.008411
 -----------------------------------------------------------------------------------
    total drift:                               -0.000114      0.000419      0.000097
```

## Frequencies at the wave vectors that the supercell holds, in THz

(−0.111, 0.222, 0.444): 3.70 3.95 4.20 4.60 5.24 5.28 5.53 5.75 5.89 6.00 6.14 6.18 6.57 6.88 7.43 8.32 8.57 8.64 10.00 10.06 10.13 10.22 10.55 10.59

(0.333, 0.333, −0.333): 4.34 4.34 5.10 5.13 5.13 5.36 5.36 5.85 6.09 6.19 6.19 6.42 6.42 6.43 6.62 8.37 8.47 8.47 10.07 10.07 10.13 10.58 10.58 10.62
